# A search for the whole electrode reaction for S2: Cr2SnCl10

Its self-consistent runs, the preliminary ones and those for corrections included. Energies and band edges depend on the cutoff and k-points, and different programs and functionals share no zero
| Program | Functional | Cutoff (eV) | Cell | Å³/atom | k-points | Energy (eV) | Pressure (GPa) | Largest force (eV/Å) |
| --- | --- | --- | --- | --- | --- | --- | --- | --- |
| VASP | r2scan+rvv10 (spin) | 500 | Cr2Cl6 | 23.656 | 5 | −79.96390 |  | 0.0427 |
| VASP | r2scan+rvv10 (spin) | 600 | Cr2Cl6 | 22.091 | 5 | −80.05510 | 0.007 | 0.0025 |
| VASP | r2scan+rvv10 | 500 | Cr2Cl6 | 22.091 | 5 | −74.74173 |  | 0.5092 |
| VASP | r2scan+rvv10 (spin) | 500 | Cr2Cl6 | 22.091 | 5 | −80.00689 |  | 0.0048 |
| VASP | r2scan+rvv10 (spin) | 500 | Cr2Cl6 | 22.091 | 5 | −79.98529 |  | 0.0216 |
| VASP | r2scan+rvv10 (spin) | 500 | Cr4Cl12 | 22.091 | 4 | −160.01403 |  | 0.0074 |
| VASP | r2scan+rvv10 (spin) | 500 | Cr2Cl6 | 22.091 | 8 | −80.00792 |  | 0.0047 |
| VASP | r2scan+rvv10 (spin) | 500 | Cr4Cl12 | 22.091 | 4 | −159.97105 |  | 0.0191 |
| VASP | r2scan+rvv10 (spin) | 600 | Cr2Cl6 | 22.091 | 23 | −80.05475 | 0.097 | 0.0024 |
| VASP | r2scan+rvv10 (spin) | 500 | Sn4Cl16 | 35.209 | 6 | −212.02109 |  | 0.0291 |
| VASP | r2scan+rvv10 | 600 | Sn4Cl16 | 29.959 | 4 | −212.37503 | −0.001 | 0.0086 |
| VASP | r2scan+rvv10 | 600 | Sn4Cl16 | 29.959 | 14 | −212.38389 | 0.031 | 0.0149 |
| VASP | r2scan+rvv10 (spin) | 500 | Li1Cl1 | 16.998 | 10 | −14.03082 |  | 0.0000 |
| VASP | r2scan+rvv10 | 600 | Li1Cl1 | 16.451 | 10 | −14.03993 | −0.006 | 0.0000 |
| VASP | r2scan+rvv10 | 600 | Li1Cl1 | 16.451 | 35 | −14.04104 | 0.012 | 0.0000 |
| VASP | r2scan+rvv10 (spin) | 500 | Li30Sn8 | 18.597 | 3 | −331.44025 |  | 0.0496 |
| VASP | r2scan+rvv10 | 600 | Li30Sn8 | 18.611 | 4 | −331.71200 | 0.066 | 0.0054 |
| VASP | r2scan+rvv10 | 600 | Li30Sn8 | 18.611 | 8 | −331.67468 | −0.026 | 0.0120 |
| VASP | r2scan+rvv10 (spin) | 500 | Cr1 | 11.287 | 29 | −16.23287 |  | 0.0000 |
| VASP | r2scan+rvv10 | 600 | Cr1 | 11.220 | 72 | −16.24287 | 0.276 | 0.0000 |
| VASP | r2scan+rvv10 (spin) | 500 | Cr1 | 11.220 | 145 | −16.23007 |  | 0.0000 |
| VASP | r2scan+rvv10 | 500 | Cr1 | 11.220 | 145 | −16.23007 |  | 0.0000 |
| VASP | r2scan+rvv10 (spin) | 500 | Cr2 | 11.220 | 85 | −32.76103 |  | 0.0000 |
| VASP | r2scan+rvv10 (spin) | 500 | Cr2 | 11.220 | 333 | −32.45918 |  | 0.0000 |
| VASP | r2scan+rvv10 (spin) | 500 | Cr4 | 11.220 | 45 | −64.91827 |  | 0.0000 |
| VASP | r2scan+rvv10 (spin) | 500 | Cr4 | 11.220 | 115 | −64.92089 |  | 0.0012 |
| VASP | r2scan+rvv10 (spin) | 500 | Cr1 | 12.804 | 120 | −16.06865 |  | 0.0000 |
| VASP | r2scan+rvv10 (spin) | 500 | Cr2 | 12.804 | 70 | −32.92302 |  | 0.0000 |
| VASP | r2scan+rvv10 (spin) | 500 | Cr1 | 12.804 | 125 | −16.07335 |  | 0.0000 |
| VASP | r2scan+rvv10 (spin) | 600 | Cr2 | 12.816 | 44 | −32.94924 | −0.121 | 0.0000 |
| VASP | r2scan+rvv10 (spin) | 600 | Cr2 | 12.816 | 168 | −32.94986 | −0.245 | 0.0000 |
| VASP | r2scan+rvv10 (spin) | 500 | Cr1 | 12.816 | 120 | −16.06650 |  | 0.0000 |
| VASP | r2scan+rvv10 (spin) | 500 | Cr2 | 12.816 | 70 | −32.92281 |  | 0.0000 |
| VASP | r2scan+rvv10 (spin) | 500 | Cr1 | 12.816 | 125 | −16.07123 |  | 0.0000 |
| VASP | r2scan+rvv10 (spin) | 500 | Cr2 | 12.816 | 333 | −32.14680 |  | 0.0000 |
| VASP | r2scan+rvv10 (spin) | 500 | Cr1 | 12.816 | 145 | −16.07361 |  | 0.0000 |
